# A search for the first reaction for F1-1: ScTl8FeBr12Cl2

Its self-consistent runs, the preliminary ones and those for corrections included. Energies and band edges depend on the cutoff and k-points, and different programs and functionals share no zero
| Program | Functional | Cutoff (eV) | Cell | Å³/atom | k-points | Energy (eV) | Pressure (GPa) | Largest force (eV/Å) |
| --- | --- | --- | --- | --- | --- | --- | --- | --- |
| VASP | r2scan+rvv10 (spin) | 500 | Fe2Br6 | 29.284 | 5 | −114.13127 |  | 0.0897 |
| VASP | r2scan+rvv10 (spin) | 600 | Fe2Br6 | 27.359 | 4 | −114.30814 | −0.011 | 0.0051 |
| VASP | r2scan+rvv10 | 500 | Fe2Br6 | 27.359 | 5 | −110.55025 |  | 1.2240 |
| VASP | r2scan+rvv10 (spin) | 500 | Fe2Br6 | 27.359 | 5 | −114.18080 |  | 0.0114 |
| VASP | r2scan+rvv10 (spin) | 500 | Fe2Br6 | 27.359 | 5 | −114.19061 |  | 0.0589 |
| VASP | r2scan+rvv10 (spin) | 500 | Fe4Br12 | 27.359 | 4 | −228.40699 |  | 0.0177 |
| VASP | r2scan+rvv10 (spin) | 500 | Fe2Br6 | 27.359 | 8 | −114.18058 |  | 0.0116 |
| VASP | r2scan+rvv10 (spin) | 500 | Fe4Br12 | 27.359 | 4 | −228.37706 |  | 0.0552 |
| VASP | r2scan+rvv10 (spin) | 600 | Fe4Br12 | 27.359 | 10 | −228.66601 | −0.036 | 0.0141 |
| VASP | r2scan+rvv10 (spin) | 500 | Tl1Br1 | 32.160 | 10 | −67.58338 |  | 0.0000 |
| VASP | r2scan+rvv10 | 600 | Tl1Br1 | 30.655 | 8 | −67.60516 | 0.065 | 0.0000 |
| VASP | r2scan+rvv10 | 600 | Tl1Br1 | 30.655 | 28 | −67.59419 | 0.182 | 0.0000 |
| VASP | r2scan+rvv10 (spin) | 500 | Tl6Sc2Br12 | 32.253 | 5 | −527.13344 |  | 0.0698 |
| VASP | r2scan+rvv10 | 600 | Tl6Sc2Br12 | 31.008 | 4 | −527.20849 | 0.064 | 0.0088 |
| VASP | r2scan+rvv10 | 600 | Tl6Sc2Br12 | 31.008 | 9 | −527.23983 | 0.040 | 0.0111 |
| VASP | r2scan+rvv10 (spin) | 500 | Tl4Fe4Cl16 | 31.522 | 5 | −391.67485 |  | 0.0984 |
| VASP | r2scan+rvv10 (spin) | 600 | Tl4Fe4Cl16 | 28.402 | 5 | −392.27037 | 0.023 | 0.0128 |
| VASP | r2scan+rvv10 | 500 | Tl4Fe4Cl16 | 28.402 | 5 | −379.66244 |  | 0.9891 |
| VASP | r2scan+rvv10 (spin) | 500 | Tl4Fe4Cl16 | 28.402 | 5 | −391.96419 |  | 0.0131 |
| VASP | r2scan+rvv10 (spin) | 500 | Tl4Fe4Cl16 | 28.402 | 5 | −391.98691 |  | 0.0171 |
| VASP | r2scan+rvv10 (spin) | 500 | Tl4Fe4Cl16 | 28.402 | 5 | −391.99299 |  | 0.0153 |
| VASP | r2scan+rvv10 (spin) | 600 | Tl4Fe4Cl16 | 28.402 | 12 | −392.30175 | 0.335 | 0.0113 |
| VASP | r2scan+rvv10 | 600 | O1H2 | 650.000 | 1 | −15.06425 | −0.002 | 0.0013 |
| VASP | r2scan+rvv10 | 600 | O1H2 | 650.000 | 1 | −15.06427 | −0.002 | 0.0012 |
| VASP | r2scan+rvv10 (spin) | 500 | H24O12 | 7.553 | 6 | −189.25167 |  | 0.1471 |
| VASP | r2scan+rvv10 | 600 | H24O12 | 7.623 | 6 | −189.36404 | 0.038 | 0.0119 |
| VASP | r2scan+rvv10 | 600 | H24O12 | 7.623 | 16 | −189.36342 | −0.243 | 0.0127 |
| VASP | r2scan+rvv10 (spin) | 500 | H24O12 | 7.799 | 6 | −189.14530 |  | 0.1302 |
| VASP | r2scan+rvv10 | 600 | H24O12 | 7.701 | 6 | −189.29033 | 0.054 | 0.0072 |
| VASP | r2scan+rvv10 | 600 | H24O12 | 7.701 | 18 | −189.29000 | −0.189 | 0.0077 |
| VASP | r2scan+rvv10 (spin) | 500 | H8O4 | 6.227 | 12 | −63.04217 |  | 0.1829 |
| VASP | r2scan+rvv10 | 600 | H8O4 | 6.064 | 12 | −63.09340 | 0.126 | 0.0226 |
| VASP | r2scan+rvv10 | 600 | H8O4 | 6.064 | 40 | −63.09294 | −0.169 | 0.0225 |
| VASP | r2scan+rvv10 (spin) | 500 | Cl12H24O12Sc4 | 13.743 | 5 | −354.41640 |  | 0.1829 |
| VASP | r2scan+rvv10 | 600 | Cl12H24O12Sc4 | 13.546 | 4 | −354.60553 | −0.005 | 0.0280 |
| VASP | r2scan+rvv10 | 600 | Cl12H24O12Sc4 | 13.546 | 14 | −354.60914 | −0.069 | 0.0285 |
| VASP | r2scan+rvv10 (spin) | 500 | Br8Fe3 | 34.688 | 8 | −157.32634 |  | 0.1524 |
| VASP | r2scan+rvv10 (spin) | 600 | Br8Fe3 | 29.387 | 8 | −157.75157 | −0.004 | 0.0130 |
| VASP | r2scan+rvv10 (spin) | 600 | Br8Fe3 | 29.380 | 8 | −157.75156 | −0.011 | 0.0029 |
| VASP | r2scan+rvv10 (spin) | 600 | Br8Fe3 | 29.380 | 24 | −157.75191 | 0.044 | 0.0028 |
| VASP | r2scan+rvv10 | 500 | Br8Fe3 | 29.380 | 12 | −150.27601 |  | 1.3225 |
| VASP | r2scan+rvv10 (spin) | 500 | Br8Fe3 | 29.380 | 12 | −157.55454 |  | 0.0077 |
| VASP | r2scan+rvv10 (spin) | 500 | Br8Fe3 | 29.380 | 12 | −157.45128 |  | 0.1700 |
| VASP | r2scan+rvv10 (spin) | 500 | Br16Fe6 | 29.380 | 8 | −315.32896 |  | 0.1532 |
| VASP | r2scan+rvv10 (spin) | 500 | Br8Fe3 | 29.380 | 13 | −157.55489 |  | 0.0102 |
| VASP | r2scan+rvv10 (spin) | 500 | Br8Fe3 | 29.380 | 12 | −157.53047 |  | 0.4490 |
| VASP | r2scan+rvv10 (spin) | 500 | Br16Fe6 | 29.380 | 6 | −315.36685 |  | 0.1505 |
| VASP | r2scan+rvv10 (spin) | 500 | Br16Fe6 | 29.380 | 6 | −314.87148 |  | 0.1401 |
| VASP | r2scan+rvv10 (spin) | 600 | Br16Fe6 | 29.030 | 4 | −315.77391 | 0.029 | 0.0186 |
| VASP | r2scan+rvv10 (spin) | 600 | Br16Fe6 | 29.058 | 6 | −315.78266 | −0.013 | 0.0042 |
| VASP | r2scan+rvv10 (spin) | 600 | Br16Fe6 | 29.058 | 13 | −315.78279 | 0.073 | 0.0044 |
| VASP | r2scan+rvv10 (spin) | 500 | Br8Fe3 | 34.688 | 13 | −157.32563 |  | 0.1520 |
| VASP | r2scan+rvv10 (spin) | 500 | Br8Fe3 | 34.688 | 13 | −157.25616 |  | 0.1159 |
| VASP | r2scan+rvv10 (spin) | 500 | Br16Fe6 | 34.688 | 8 | −314.86431 |  | 0.1633 |
| VASP | r2scan+rvv10 (spin) | 500 | Tl8Br16 | 37.199 | 5 | −647.00908 |  | 0.0577 |
| VASP | r2scan+rvv10 | 600 | Tl8Br16 | 35.322 | 4 | −647.14169 | 0.001 | 0.0050 |
| VASP | r2scan+rvv10 | 600 | Tl8Br16 | 35.322 | 10 | −647.15024 | 0.009 | 0.0083 |
| VASP | r2scan+rvv10 (spin) | 500 | Sc2H24Br6O12 | 12.536 | 6 | −312.45698 |  | 0.2690 |
| VASP | r2scan+rvv10 | 600 | Sc2H24Br6O12 | 11.909 | 5 | −312.67864 | −0.042 | 0.0377 |
| VASP | r2scan+rvv10 | 600 | Sc2H24Br6O12 | 11.909 | 18 | −312.67855 | −0.137 | 0.0364 |
| VASP | r2scan+rvv10 (spin) | 500 | Tl6Sc2Cl12 | 28.131 | 5 | −446.91827 |  | 0.0539 |
| VASP | r2scan+rvv10 | 600 | Tl6Sc2Cl12 | 27.019 | 5 | −447.03271 | 0.059 | 0.0052 |
| VASP | r2scan+rvv10 | 600 | Tl6Sc2Cl12 | 27.019 | 12 | −447.03579 | 0.103 | 0.0045 |
| VASP | r2scan+rvv10 (spin) | 500 | Fe6Br18 | 28.708 | 3 | −342.37186 |  | 0.1854 |
| VASP | r2scan+rvv10 (spin) | 600 | Fe6Br18 | 27.447 | 3 | −342.89350 | 0.038 | 0.0124 |
| VASP | r2scan+rvv10 (spin) | 600 | Fe6Br18 | 27.447 | 14 | −342.90688 | 0.043 | 0.0099 |
| VASP | r2scan+rvv10 | 500 | Fe6Br18 | 27.447 | 4 | −331.65149 |  | 1.2241 |
| VASP | r2scan+rvv10 (spin) | 500 | Fe6Br18 | 27.447 | 4 | −342.51620 |  | 0.0138 |
| VASP | r2scan+rvv10 (spin) | 500 | Fe6Br18 | 27.447 | 4 | −342.53520 |  | 0.0629 |
| VASP | r2scan+rvv10 (spin) | 500 | Fe6Br18 | 27.447 | 4 | −342.56292 |  | 0.0216 |
| VASP | r2scan+rvv10 (spin) | 500 | Fe6Br18 | 27.447 | 4 | −342.54144 |  | 0.0646 |
| VASP | r2scan+rvv10 (spin) | 500 | Fe6Br18 | 27.447 | 4 | −342.53972 |  | 0.0651 |
| VASP | r2scan+rvv10 (spin) | 600 | Fe6Br18 | 27.447 | 9 | −342.95371 | −0.008 | 0.0189 |
| VASP | r2scan+rvv10 (spin) | 500 | Sc4Tl6Cl18 | 27.551 | 3 | −528.32509 |  | 0.0613 |
| VASP | r2scan+rvv10 | 600 | Sc4Tl6Cl18 | 26.271 | 2 | −528.52094 | 0.016 | 0.0053 |
| VASP | r2scan+rvv10 | 600 | Sc4Tl6Cl18 | 26.271 | 8 | −528.53525 | 0.051 | 0.0069 |
| VASP | r2scan+rvv10 (spin) | 500 | Sc2H24Cl6O12 | 11.548 | 6 | −272.47661 |  | 0.2187 |
| VASP | r2scan+rvv10 | 600 | Sc2H24Cl6O12 | 10.958 | 5 | −272.69287 | 0.017 | 0.0130 |
| VASP | r2scan+rvv10 | 600 | Sc2H24Cl6O12 | 10.958 | 18 | −272.69300 | −0.090 | 0.0134 |
